# HSE06 under pressure for S1: K4CrIr2O8

Its self-consistent runs, the preliminary ones and those for corrections included. Energies and band edges depend on the cutoff and k-points, and different programs and functionals share no zero. A gap that is reported also takes in k-points off these meshes
| Program | Functional | Cutoff (eV) | Cell | Å³/atom | k-points | Energy (eV) | Band edges on its mesh (eV) | Pressure (GPa) | Largest force (eV/Å) |
| --- | --- | --- | --- | --- | --- | --- | --- | --- | --- |
| Our DFT code | r2scan+rvv10 (spin) | 500 | K8Cr2Ir4O16 | 17.651 | 37 | −75978.71357 | 6.6413 7.0584 | −0.109 | 0.0013 |
| Our DFT code | r2scan+rvv10 (spin) | 500 | K8Cr2Ir4O16 | 17.828 | 37 | −75978.67901 | 6.5142 6.9221 | −0.757 | 0.0013 |
| Our DFT code | r2scan+rvv10 (spin) | 500 | K8Cr2Ir4O16 | 17.828 | 37 | −75978.70144 | 6.5578 6.9785 | −0.447 | 0.0006 |
| Our DFT code | r2scan+rvv10 (spin) | 500 | K8Cr2Ir4O16 | 17.828 | 37 | −75978.70479 | 6.5477 6.9598 | −0.287 | 0.0019 |
| Our DFT code | r2scan+rvv10 (spin) | 500 | K8Cr2Ir4O16 | 17.651 | 37 | −75978.70701 | 6.6407 7.0538 | −0.125 | 0.0018 |
| Our DFT code | r2scan+rvv10 (spin) | 500 | K8Cr2Ir4O16 | 17.475 | 37 | −75978.71296 | 6.7393 7.1603 | 0.149 | 0.0008 |
| Our DFT code | r2scan+rvv10 (spin) | 500 | K8Cr2Ir4O16 | 17.828 | 37 | −75978.70592 | 6.5447 6.9578 | −0.353 | 0.0009 |
| Our DFT code | pbe (U, spin) | 500 | K8Cr2Ir4O16 | 17.651 | 4 | −75859.51339 | 6.4006 6.9466 | 4.232 | 0.5991 |
| Our DFT code | pbe (U, spin) | 420 | K8Cr2Ir4O16 | 17.651 | 4 | −75859.63558 | 6.2309 7.2326 |  |  |
| Our DFT code | pbe (U, spin) | 500 | K8Cr2Ir4O16 | 17.651 | 4 | −75859.73940 | 6.2308 7.2334 | 4.608 | 1.2587 |
| Our DFT code | hse06 (U for its start only, spin) | 500 | K8Cr2Ir4O16 | 17.651 | 6 | −75885.98575 | 5.9029 7.4415 |  |  |
| Our DFT code | r2scan+rvv10 (spin) | 500 | K8Cr2Ir4O16 | 17.475 | 37 | −75978.71296 | 6.7393 7.1604 |  |  |
| Our DFT code | r2scan+rvv10 (spin) | 500 | K8Cr2Ir4O16 | 17.651 | 37 | −75978.71357 | 6.6413 7.0584 |  |  |
| Our DFT code | r2scan+rvv10 (spin) | 500 | K8Cr2Ir4O16 | 17.828 | 37 | −75978.70592 | 6.5447 6.9579 |  |  |
| Our DFT code | hse06 (U for its start only, spin) | 500 | K8Cr2Ir4O16 | 17.475 | 6 | −75885.93125 | 6.0150 7.5709 |  |  |
| Our DFT code | hse06 (U for its start only, spin) | 500 | K8Cr2Ir4O16 | 17.651 | 6 | −75885.99293 | 5.9167 7.4728 |  |  |
| Our DFT code | hse06 (U for its start only, spin) | 500 | K8Cr2Ir4O16 | 17.828 | 6 | −75886.04563 | 5.8200 7.3760 |  |  |
